# Thermal conductivity of the lattice: K6Rb6Tl6Hg7Au7F32, polymorph S36

The nominal charges in K6Rb6Tl6Hg7Au7F32 are K +1, Rb +1, Tl +1, Hg +1, Au +1 and F -1.

Thermal conductivity of the lattice of polymorph S36, from three-phonon and isotope scattering in the learned potential (phono3py, relaxation times, with the terms between branches)
| T (K) | Mean over directions (W/(m K)) | Share from coherence between branches |
| --- | --- | --- |
| 100 | 0.316 | 65% |
| 200 | 0.336 | 84% |
| 300 | 0.347 | 90% |
| 600 | 0.356 | 95% |
| 900 | 0.355 | 97% |

At 300 K, in W/(m K)
| Mean | Error bar | Along a | Along b | Along c | Mean with 30 nm grains |
| --- | --- | --- | --- | --- | --- |
| 0.35 | ±0.03 | 0.383 | 0.336 | 0.330 | 0.343 |

Sources of the error bar of S36, added in quadrature
| Source | Arithmetic | Change (W/(m K)) |
| --- | --- | --- |
| Mesh, carried on to an endless one | (0.347 − 0.336)/(∛(72/24) − 1) | 0.025 |
| Range of the constants | 0.335 − 0.336 | −0.001 |

Diffusivity κ/C and effusivity √(κC) of S36, from the mean conductivity and the harmonic heat capacity
| T (K) | κ (W/(m K)) | C (MJ/(m³ K)) | Diffusivity (mm²/s) | Effusivity (W √s/(m² K)) |
| --- | --- | --- | --- | --- |
| 100 | 0.316 | 1.42 | 0.222 | 670 |
| 300 | 0.347 | 2.02 | 0.172 | 840 |
| 600 | 0.356 | 2.12 | 0.168 | 870 |

The modes of S36 at 300 K, with medians weighted by the heat carried as particles
| Median frequency (THz) | Speed (km/s) | Lifetime (ps) | Mean free path (nm) |
| --- | --- | --- | --- |
| 0.5 | 0.81 | 2.4 | 1.8 |

Anharmonicity of S36
| T (K) | Width ÷ frequency, capped at 100%, mean by heat capacity | Heat capacity in overdamped modes | Anharmonic share of the rms force |
| --- | --- | --- | --- |
| 100 | 4.3% | 0.0% | 26% |
| 300 | 12.4% | 0.0% | 42% |
| 600 | 24.6% | 0.0% | 76% |

Limits and warnings
The bar is the mean's alone, and covers the mesh and the range of the third-order constants, but those constants weren't tested against DFT for S36. It doesn't cover the harmonic supercell's size, four-phonon scattering, the shift of frequencies with temperature or defects, which may matter more.
In S36 the modes' widths at 300 K average 12% of their frequencies, counting none as over 100%, and modes wider than their frequency hold 0.0% of the heat capacity. The theory takes the widths to be small, so the value is far rougher than its bar.
This is the lattice's part alone. If it is a metal, as in the DFT that relaxed it, the electrons carry heat too and scatter the phonons, and both are left out.
For these phonons DFT's structure of S36 was relaxed afresh in the learned potential, which changed it by 1.5% in volume and up to 1.04 Å in an atom's place. The phonons are those of the result, which can differ from the search's structure too.
In S36 42% of the rms force at 300 K isn't harmonic, so its values at that temperature and above are rough.
No separate long-range electric term is added to the phonons, so the splitting of longitudinal from transverse optical modes is missing at Γ and rough near it.
The values are for a perfect crystal, and assume that the phase survives at each temperature.

Wall time and hardware
The test of anharmonicity, the third-order constants and phono3py's three runs, in the learned potential, for S36 (64 atoms in the cell): 2,858 s on one H100 and 20 CPU cores, both shared with up to five other calculations.


The terms between branches here have Lorentzian lines, which overstate the pairs of modes that lie far apart in frequency. A rough
  test took the modes as damped oscillators instead, with 16 wave vectors, a small supercell and the widths found before. At 300 K
  it lowers the mean conductivity of S36 by 8%, or 9% in the worst direction. So the values with Lorentzians are probably too high
  by about that much, which their bars don't cover.

